# The study of a defect in HSE06 for S39: TaVCu18As3PO24

Its self-consistent runs, the preliminary ones and those for corrections included. Energies and band edges depend on the cutoff and k-points, and different programs and functionals share no zero. A gap that is reported also takes in k-points off these meshes
| Program | Functional | Cutoff (eV) | Cell | Å³/atom | k-points | Energy (eV) | Band edges on its mesh (eV) | Pressure (GPa) | Largest force (eV/Å) |
| --- | --- | --- | --- | --- | --- | --- | --- | --- | --- |
| Our DFT code | r2scan+rvv10 | 500 | Cu18Ta1V1As3P1O24 | 11.461 | 10 | −161178.63420 | 11.0910 11.6870 | −0.349 | 0.1338 |
| Our DFT code | r2scan+rvv10 | 500 | Cu18Ta1V1As3P1O24 | 11.444 | 19 | −161178.63816 | 11.1160 11.7247 | −0.000 | 0.0004 |
| Our DFT code | r2scan+rvv10 | 500 | Cu18Ta1V1As3P1O24 | 11.444 | 52 | −161178.63825 | 11.1160 11.7247 | −0.000 | 0.0004 |
| Our DFT code | r2scan+rvv10 | 500 | Cu18Ta1V1As3P1O24 | 11.444 | 42 | −161178.63826 | 11.1160 11.7247 | −0.001 | 0.0004 |
| Our DFT code | r2scan (the frozen core as stored) | 500 | Cu18Ta1V1As3P1O24 | 11.444 | 10 | −161212.05613 | 11.1333 11.7542 | 1.430 | 0.0847 |
| Our DFT code | r2scan (the frozen core as stored) | 500 | Cu18Ta1V1As3P1O24 | 11.444 | 42 | −161212.05637 | 11.1333 11.7542 | 1.431 | 0.0847 |
| Our DFT code | r2scan (the frozen core as stored) | 500 | Cu18Ta1V1As3P1O24 | 11.444 | 42 | −161212.05637 | 11.1333 11.7542 |  |  |
| Our DFT code | hse06 (the frozen core as stored) | 500 | Cu18Ta1V1As3P1O24 | 11.444 | 6 | −161008.42787 | 10.2608 11.9248 |  |  |
| Our DFT code | r2scan (the frozen core as stored) | 500 | Cu18Ta1V1As3P1O24 | 11.444 | 19 | −161212.05627 | 11.1333 11.7542 | 1.431 | 0.0848 |
| VASP | r2scan | 420 | Cu18Ta1V1As3P1O24 | 11.444 | 19 | −506.56841 |  | −0.028 | 0.2854 |
| VASP | r2scan+rvv10 | 420 | Cu18Ta1V1As3P1O24 | 11.444 | 19 | −495.78590 |  | −1.380 | 0.3249 |
| Our DFT code | r2scan | 500 | Cu18Ta1V1As3P1O24 | 11.444 | 10 | −161212.01115 | 11.1352 11.7563 | 1.494 | 0.0645 |
| Our DFT code | r2scan | 500 | Cu18Ta1V1As3P1O24 | 11.444 | 42 | −161212.01139 | 11.1352 11.7563 | 1.494 | 0.0644 |
| Our DFT code | r2scan | 500 | Cu18Ta1V1As3P1O24 | 11.444 | 26 | −161212.01135 | 11.1352 11.7563 |  |  |
| Our DFT code | r2scan | 500 | Cu18Ta1V1As3P1O24 | 11.444 | 42 | −161212.01139 | 11.1352 11.7563 |  |  |

Its other runs
| Program | Run | Functional | Cutoff or basis | Atoms | k-mesh | Charge | Energy (eV) | Levels round the gap (eV) |
| --- | --- | --- | --- | --- | --- | --- | --- | --- |
| VASP | supercell | pbesol | 300 eV | 96 | one point |  | −581.39941 | 5.376 5.428 6.056 6.128 |
| VASP | supercell | pbesol | 300 eV | 96 | one point | -1 | −572.48009 | 5.401 5.460 6.024 6.096 |
| VASP | supercell | pbesol | 300 eV | 96 | one point | +1 | −583.14953 | 5.218 5.233 5.254 5.999 |
| VASP | supercell | pbesol | 300 eV | 96 | one point | +1 | −583.15228 | 5.220 5.234 5.255 5.998 |
| VASP | supercell | pbesol | 300 eV | 96 | one point | +1 | −583.14251 | 5.216 5.231 5.253 5.999 |
| VASP | supercell | pbesol | 300 eV | 96 | one point |  | −577.89323 | 5.253 5.275 6.008 6.086; 5.303 5.326 5.374 6.022 |
| VASP | supercell | pbesol | 300 eV | 96 | one point |  | −577.89677 | 5.252 5.277 6.007 6.084; 5.308 5.329 5.378 6.020 |
| VASP | supercell | r2scan+rvv10 | 420 eV | 96 | one point |  | −991.55433 | 5.109 5.156 6.074 6.119 |
| VASP | supercell | r2scan+rvv10 | 420 eV | 96 | one point | -1 | −951.37274 | 5.150 5.195 6.038 6.092 |
| VASP | supercell | r2scan+rvv10 | 420 eV | 96 | one point |  | −956.54299 | 4.967 4.999 6.027 6.087; 5.072 5.095 5.145 6.024 |
| VASP | supercell distorted for a carrier | pbesol | 300 eV | 96 | one point | -1 | −572.37241 | 5.441 5.525 6.024 6.094 |
| VASP | supercell distorted for a carrier | pbesol | 300 eV | 96 | one point | -1 | −572.40443 | 5.443 5.545 6.025 6.100 |
| VASP | supercell distorted for a carrier | pbesol | 300 eV | 96 | one point | -1 | −572.41846 | 5.432 5.559 6.019 6.095 |
| VASP | supercell distorted for a carrier | r2scan+rvv10 | 420 eV | 96 | one point | -1 | −951.28660 | 5.176 5.367 6.022 6.095 |
| VASP | supercell | pbesol | 300 eV | 96 | one point | -1 | −572.47780 | 5.399 5.466 6.022 6.096 |
| VASP | supercell | hse06 | 420 eV | 96 | one point |  | −659.94394 | 4.260 4.328 6.170 6.296; 4.334 4.367 4.786 6.190 |
| VASP | supercell | hse06 | 420 eV | 96 | one point | -1 | −655.37116 | 4.266 4.372 6.162 6.275 |
| VASP | supercell | hse06 | 420 eV | 96 | one point |  | −663.75741 | 4.264 4.266 6.249 6.267 |
| VASP | supercell | hse06 | 420 eV | 96 | one point |  | −660.11430 | 4.237 4.288 6.185 6.269; 4.259 4.300 5.016 6.205 |
